# Charges and bonding: TiXeO3, polymorph S1

Calculated with VASP (r²SCAN+rVV10, r²SCAN and HSE06).

The nominal charges in TiXeO3 are Ti +4, Xe +2 and O -2.

Charges and bonding of TiXeO3 in polymorph S1
Structure: S1 (P1), 60 atoms
Spins: collinear, with opposed sublattices, the lowest order found in this cell; U − J: none
Method: Bader basins of the density in r²SCAN with rVV10, by critic2

Bader charges (e) and basin volumes (Å³), as each element's mean (± is the change with lighter settings and to HSE06, and at least 0.01)
Ti: +2.29 ± 0.07, nominal charge +4, volume 7.4
Xe: +0.02 ± 0.01, nominal charge +2, volume 57.7, sites from +0.01 to +0.03
O: -0.77 ± 0.02, nominal charge -2, volume 16.3, sites from -1.26 to -0.01
Nominal charges are assumed with the formula, for every polymorph alike, and need not be this structure's oxidation states

Hirshfeld charges (e), as each element's mean
Ti +0.59, Xe +0.04, O -0.21

Least density on the line between neighbours (e/Å³), as a mean, with their mean distance and the ELF there
O–O: 3.73 at 1.21 Å, ELF 0.82
Ti–O: 0.72 at 1.99 Å, ELF 0.21
Xe–O: 0.03 at 3.64 Å, ELF 0.01
Xe–Xe: 0.02 at 4.37 Å, ELF 0.02

Range of the smooth density's electrostatic energy at the nuclei, among each element's sites (eV; not core levels: no exchange, correlation or one-centre terms)
Ti 0.00, Xe 0.03, O 2.17

Moments of 0.1 μB or more, in spheres (radii O 0.55 Å; the spin outside is missed, so projected moments can be larger)
O +0.58, +0.58, -0.58, +0.58, +0.58, +0.58, -0.58, -0.58, +0.58, -0.58, -0.58, -0.58

Wall time and hardware
r²SCAN+rVV10, self-consistent (for the charges), in VASP at 600 eV, 60 atoms of S1 (P1), 4 k-points, 284 bands: 2527 s on 16 CPU cores (AMD EPYC)
r²SCAN+rVV10, ELF of converged orbitals (for the charges), in VASP at 600 eV, 60 atoms of S1 (P1), 4 k-points, 284 bands: 23 s on 16 CPU cores (AMD EPYC)
r²SCAN, self-consistent (for the charges' error bars), in VASP at 500 eV, 60 atoms of S1 (P1), 2 k-points, 282 bands: 801 s on 16 CPU cores (AMD EPYC)
HSE06, self-consistent from converged r²SCAN orbitals (for the charges' error bars), in VASP at 500 eV, 60 atoms of S1 (P1), 2 k-points, 280 bands: 2532 s on 16 CPU cores (AMD EPYC)
Bader basins in critic2, 60 atoms of S1 (P1), grid 108×144×300: 16.8 s with 16 CPU threads (AMD EPYC)
Hirshfeld charges in critic2, 60 atoms of S1 (P1), grid 108×144×300: 18.5 s with 16 CPU threads (AMD EPYC)
